# A search for hops corrected by DFT for F2-1: Si3Sn2Se9O

Its self-consistent runs
| Program | Functional | Cutoff (eV) | Cell | Å³/atom | k-points | Energy (eV) | Pressure (GPa) | Largest force (eV/Å) |
| --- | --- | --- | --- | --- | --- | --- | --- | --- |
| VASP | r2scan+rvv10 | 600 | Sn9Si12O4Se36 | 26.393 | 1 | −894.61096 | 1.064 | 0.7000 |
| VASP | r2scan+rvv10 | 600 | Sn9Si12O4Se36 | 26.393 | 1 | −895.05796 | 0.495 | 0.3298 |
| VASP | r2scan+rvv10 | 600 | Sn9Si12O4Se36 | 26.393 | 1 | −895.25039 | 0.431 | 0.3251 |
| VASP | r2scan+rvv10 | 600 | Sn9Si12O4Se36 | 26.393 | 1 | −895.30183 | 0.483 | 0.5099 |
| VASP | r2scan+rvv10 | 600 | Sn9Si12O4Se36 | 26.393 | 1 | −895.40868 | 0.552 | 0.2493 |
| VASP | r2scan+rvv10 | 600 | Sn9Si12O4Se36 | 26.393 | 1 | −895.48226 | 0.544 | 0.3998 |
| VASP | r2scan+rvv10 | 600 | Sn9Si12O4Se36 | 26.393 | 1 | −895.52401 | 0.668 | 0.5901 |
| VASP | r2scan+rvv10 | 600 | Sn9Si12O4Se36 | 26.393 | 1 | −895.61593 | 0.592 | 0.2758 |
| VASP | r2scan+rvv10 | 600 | Sn9Si12O4Se36 | 26.393 | 1 | −895.64415 | 0.608 | 0.1607 |
| VASP | r2scan+rvv10 | 600 | Sn9Si12O4Se36 | 26.393 | 1 | −895.64024 | 0.670 | 0.2357 |
| VASP | r2scan+rvv10 | 600 | Sn9Si12O4Se36 | 26.393 | 1 | −895.66062 | 0.619 | 0.0759 |
| VASP | r2scan+rvv10 | 600 | Sn9Si12O4Se36 | 26.393 | 1 | −894.72084 | 0.845 | 0.8869 |
| VASP | r2scan+rvv10 | 600 | Sn9Si12O4Se36 | 26.393 | 1 | −895.28924 | 0.329 | 0.5096 |
| VASP | r2scan+rvv10 | 600 | Sn9Si12O4Se36 | 26.393 | 1 | −895.52769 | 0.264 | 0.4609 |
| VASP | r2scan+rvv10 | 600 | Sn9Si12O4Se36 | 26.393 | 1 | −895.64957 | 0.411 | 0.3506 |
| VASP | r2scan+rvv10 | 600 | Sn9Si12O4Se36 | 26.393 | 1 | −895.72457 | 0.505 | 0.1840 |
| VASP | r2scan+rvv10 | 600 | Sn9Si12O4Se36 | 26.393 | 1 | −895.75276 | 0.467 | 0.1419 |
| VASP | r2scan+rvv10 | 600 | Sn9Si12O4Se36 | 26.393 | 1 | −894.67240 | 0.933 | 0.9092 |
| VASP | r2scan+rvv10 | 600 | Sn9Si12O4Se36 | 26.393 | 1 | −895.22975 | 0.519 | 0.9502 |
| VASP | r2scan+rvv10 | 600 | Sn9Si12O4Se36 | 26.393 | 1 | −895.64449 | 0.340 | 0.7665 |
| VASP | r2scan+rvv10 | 600 | Sn9Si12O4Se36 | 26.393 | 1 | −895.86593 | 0.264 | 0.4485 |
| VASP | r2scan+rvv10 | 600 | Sn9Si12O4Se36 | 26.393 | 1 | −896.02117 | 0.288 | 0.5145 |
| VASP | r2scan+rvv10 | 600 | Sn9Si12O4Se36 | 26.393 | 1 | −896.17219 | 0.329 | 0.5357 |
| VASP | r2scan+rvv10 | 600 | Sn9Si12O4Se36 | 26.393 | 1 | −896.21478 | 0.530 | 1.0228 |
| VASP | r2scan+rvv10 | 600 | Sn9Si12O4Se36 | 26.393 | 1 | −896.32317 | 0.515 | 0.3211 |
| VASP | r2scan+rvv10 | 600 | Sn9Si12O4Se36 | 26.393 | 1 | −896.35815 | 0.452 | 0.2475 |
| VASP | r2scan+rvv10 | 600 | Sn9Si12O4Se36 | 26.393 | 1 | −896.37534 | 0.481 | 0.2186 |
| VASP | r2scan+rvv10 | 600 | Sn9Si12O4Se36 | 26.393 | 1 | −895.19957 | 0.807 | 1.0267 |
| VASP | r2scan+rvv10 | 600 | Sn9Si12O4Se36 | 26.393 | 1 | −895.19576 | 0.739 | 0.9087 |
| VASP | r2scan+rvv10 | 600 | Sn9Si12O4Se36 | 26.393 | 1 | −895.56580 | 0.647 | 0.3447 |
| VASP | r2scan+rvv10 | 600 | Sn9Si12O4Se36 | 26.393 | 1 | −895.65748 | 0.646 | 0.1695 |
| VASP | r2scan+rvv10 | 600 | Sn9Si12O4Se36 | 26.393 | 1 | −895.67792 | 0.679 | 0.2003 |
